# Thermal expansion and heat capacity: AgB3PbF12, polymorph S14

The nominal charges in AgB3PbF12 are Ag +1, B +3, Pb +2 and F -1.

Thermal expansion and heat capacity of polymorph S14, from harmonic phonons in the learned potential
| At 300 K | Value | Error bar | The bar covers |
| --- | --- | --- | --- |
| Volume expansion, first order (10⁻⁶/K) | 95.7 | ±29.5 | supercell, mesh and strain; the two theories; the potential against DFT |
| Volume expansion, quasi-harmonic over volume (10⁻⁶/K) | 124.8 | ±31.9 | the two theories; the fit's range; the potential against DFT |
| Grüneisen parameter, αBV/Cv | 1.21 | ±0.37 | supercell, mesh and strain; the two theories; the potential against DFT |
| Cp (J/(K mol of atoms)) | 18.46 | ±0.39 | supercell, mesh and strain; the expansion's bar |
| Vibrational entropy (J/(K mol of atoms)) | 24.88 | ±0.37 | supercell, mesh and strain; the potential against DFT |
| Static bulk modulus (GPa) | 30.1 | ±0.9 | supercell, mesh and strain; the potential against DFT |
| Bulk modulus, quasi-harmonic over volume (GPa) | 22.7 | ±2.0 | the fit's range; the potential against DFT |
| Cp (J/(g K)) | 0.545 | ±0.012 | supercell, mesh and strain; the expansion's bar |
| Debye temperature of the hot limit, from the mean square frequency (K) | 1040 | not calculated | nothing |

Linear expansion of S14 at 300 K, to first order (10⁻⁶/K)
| Run | Along a | Along b | Along c | Least principal value | Middle | Greatest |
| --- | --- | --- | --- | --- | --- | --- |
| Main | −3.5 | 43.3 | 63.9 | −17.9 | 43.3 | 70.2 |
| Repeated with other settings | 7.9 | 44.6 | 55.7 | −8.2 | 44.6 | 64.1 |

Against temperature
| T (K) | Volume expansion, first order (10⁻⁶/K) | Volume expansion, quasi-harmonic over volume (10⁻⁶/K) | Cp, first order (J/(g K)) | Bulk modulus, quasi-harmonic over volume (GPa) |
| --- | --- | --- | --- | --- |
| 100 | 76.5 | 78.2 | 0.308 | 27.9 |
| 200 | 91.1 | 104.1 | 0.448 | 25.4 |
| 300 | 95.7 | 124.8 | 0.545 | 22.7 |
| 400 | 98.1 | 149.9 | 0.616 | 19.8 |

Sources of the error bar on the first-order volume expansion of S14, added in quadrature
| Source | Arithmetic | Change (10⁻⁶/K) |
| --- | --- | --- |
| supercell, mesh and strain | 100.42 − 95.73 | 4.69 |
| the two theories | 124.77 − 95.73 | 29.04 |
| the potential against DFT | 95.73 × (1.03²/1.04 − 1) | 1.92 |

Limits and warnings
No bar covers anharmonicity beyond the quasi-harmonic level or the functional's error. The test against DFT enters only as overall ratios of the forces in a fixed cell, and strains nothing, so the potential's error can be far over these bars, most of all in the bulk modulus.
With the force constants interpolated between the supercell's own wave vectors, S14 has imaginary modes down to 0.11i THz, which are left out of any sum that meets them. At q = (−1/17, 1/17, −1/17) in the conventional cell's reciprocal axes, interpolation gives 0.11i THz, and a supercell that holds that wave vector gives 0.20 THz. So that mode is an artefact of the interpolation.
In S14 59% of the rms force at 600 K isn't harmonic, so its values at that temperature and above are rough.
For Ag in S14 53% of the rms force isn't harmonic at 300 K, so that element's motion is rough from there.
No separate long-range electric term is added to the phonons, so the splitting of longitudinal from transverse optical modes is missing at Γ and rough near it.
Values above room temperature assume that the phase survives.

Wall time and hardware
The relaxation and the phonons at rest, under strain and at each volume, with their tests, in the learned potential, for S14 (34 atoms in the cell): 159 s on one H100 and 20 CPU cores, both shared with up to five other calculations.




